# A molecule's splitting by DFT for S4: Sr2HSN

Its self-consistent runs, the preliminary ones and those for corrections included. Energies and band edges depend on the cutoff and k-points, and different programs and functionals share no zero. A gap that is reported also takes in k-points off these meshes
| Program | Functional | Cutoff (eV) | Cell | Å³/atom | k-points | Energy (eV) | Band edges on its mesh (eV) | Pressure (GPa) | Largest force (eV/Å) |
| --- | --- | --- | --- | --- | --- | --- | --- | --- | --- |
| Our DFT code | r2scan | 500 | Sr4N2H2S2 | 19.283 | 16 | −16848.31684 | 6.2751 9.1963 | 0.491 | 0.0985 |
| Our DFT code | r2scan | 500 | Sr4N2H2S2 | 19.489 | 16 | −16848.32259 | 6.1746 9.0942 | −0.002 | 0.0047 |
| Our DFT code | r2scan | 500 | Sr4N2H2S2 | 19.489 | 45 | −16848.32324 | 6.1746 9.0942 | −0.002 | 0.0056 |
| Our DFT code | r2scan | 500 | H6Sr12S6N6 | 49.636 | 4 | −50541.45324 | 0.2733 2.6080 | −0.622 | 0.0160 |
| Our DFT code | r2scan | 500 | H2 | 975.000 | 1 | −31.89133 | −10.8017 0.0955 | 0.000 | 0.0074 |
| Our DFT code | r2scan | 500 | H8Sr12S6N6 | 46.534 | 4 | −50573.11308 | 0.1434 2.5482 | −0.510 | 0.2272 |
| Our DFT code | r2scan | 500 | H6Sr12S6N6 | 49.636 | 4 | −50541.45324 | 0.2733 2.6080 | −0.622 | 0.0163 |
| Our DFT code | r2scan | 500 | H8Sr12S6N6 | 46.534 | 4 | −50573.08179 | 0.0848 2.5291 | −0.534 | 0.1962 |
| Our DFT code | r2scan | 500 | H8Sr12S6N6 | 46.534 | 4 | −50572.88331 | 0.1115 2.5569 | −0.486 | 0.2519 |
| Our DFT code | r2scan | 500 | H8Sr12S6N6 | 46.534 | 4 | −50572.77922 | 0.1456 2.5649 | −0.494 | 0.2461 |
| Our DFT code | r2scan | 500 | H8Sr12S6N6 | 46.534 | 4 | −50573.12676 | 0.1233 2.5497 | −0.558 | 0.2285 |
| Our DFT code | r2scan | 500 | H8Sr12S6N6 | 46.534 | 4 | −50573.15218 | 0.0931 2.4912 | −0.605 | 0.6683 |
| Our DFT code | r2scan | 500 | H8Sr12S6N6 | 46.534 | 4 | −50573.11846 | 0.1119 2.5116 | −0.612 | 0.3978 |
| Our DFT code | r2scan | 500 | H8Sr12S6N6 | 46.534 | 4 | −50573.11892 | 0.1232 2.5549 | −0.577 | 0.2318 |
| Our DFT code | r2scan | 500 | H8Sr12S6N6 | 46.534 | 4 | −50573.12122 | 0.1363 2.5716 | −0.539 | 0.2132 |
| Our DFT code | r2scan | 500 | H8Sr12S6N6 | 46.534 | 4 | −50573.12245 | 0.1414 2.5723 | −0.536 | 0.2076 |
| Our DFT code | r2scan | 500 | H8Sr12S6N6 | 46.534 | 4 | −50573.15056 | 0.0823 2.5165 | −0.554 | 0.4544 |
| Our DFT code | r2scan | 500 | H8Sr12S6N6 | 46.534 | 4 | −50573.08641 | 0.1134 2.5677 | −0.537 | 0.3491 |
| Our DFT code | r2scan | 500 | H8Sr12S6N6 | 46.534 | 4 | −50573.08531 | 0.1157 2.5741 | −0.568 | 0.4434 |
| Our DFT code | r2scan | 500 | H8Sr12S6N6 | 46.534 | 4 | −50573.08879 | 0.1106 2.5643 | −0.551 | 0.1396 |
| Our DFT code | r2scan | 500 | H8Sr12S6N6 | 46.534 | 4 | −50573.12686 | 0.0564 2.5037 | −0.556 | 0.5558 |
| Our DFT code | r2scan | 500 | H8Sr12S6N6 | 46.534 | 4 | −50573.35411 | 0.3052 2.6693 | −0.626 | 0.1162 |
| Our DFT code | r2scan | 500 | H8Sr12S6N6 | 46.534 | 4 | −50573.35683 | 0.3188 2.6831 | −0.629 | 0.1767 |
| Our DFT code | r2scan | 500 | H8Sr12S6N6 | 46.534 | 4 | −50573.36448 | 0.3187 2.6950 | −0.637 | 0.1760 |
| Our DFT code | r2scan | 500 | H8Sr12S6N6 | 46.534 | 4 | −50573.37337 | 0.3173 2.7048 | −0.646 | 0.1903 |
| Our DFT code | r2scan | 500 | H8Sr12S6N6 | 46.534 | 4 | −50573.38386 | 0.3183 2.7171 | −0.654 | 0.2037 |
| Our DFT code | r2scan | 500 | H8Sr12S6N6 | 46.534 | 4 | −50573.39571 | 0.3187 2.7278 | −0.651 | 0.2208 |
| Our DFT code | r2scan | 500 | H8Sr12S6N6 | 46.534 | 4 | −50573.40321 | 0.3180 2.7354 | −0.632 | 0.2007 |
| Our DFT code | r2scan | 500 | H8Sr12S6N6 | 46.534 | 4 | −50573.40563 | 0.3170 2.7342 | −0.630 | 0.2080 |
| Our DFT code | r2scan | 500 | H8Sr12S6N6 | 46.534 | 4 | −50573.40260 | 0.3179 2.7367 | −0.629 | 0.2035 |
| Our DFT code | r2scan | 500 | H8Sr12S6N6 | 46.534 | 4 | −50573.41017 | 0.3108 2.7197 | −0.623 | 0.1319 |
| Our DFT code | r2scan | 500 | H8Sr12S6N6 | 46.534 | 4 | −50573.40939 | 0.3096 2.7196 | −0.622 | 0.1364 |
| Our DFT code | r2scan | 500 | H8Sr12S6N6 | 46.534 | 4 | −50573.37007 | 0.3197 2.7220 | −0.627 | 0.2121 |
| Our DFT code | r2scan | 500 | H8Sr12S6N6 | 46.534 | 4 | −50573.41602 | 0.3015 2.7095 | −0.620 | 0.0248 |
| Our DFT code | r2scan | 500 | H8Sr12S6N6 | 46.534 | 4 | −50573.41595 | 0.3007 2.7092 | −0.620 | 0.0344 |
| Our DFT code | r2scan | 500 | H8Sr12S6N6 | 46.534 | 4 | −50573.62342 | −0.0033 2.4184 | −0.363 | 0.4342 |
| Our DFT code | r2scan | 500 | H8Sr12S6N6 | 46.534 | 8 | −50573.13651 | 0.1406 2.5719 | −0.540 | 0.2097 |
| Our DFT code | r2scan | 500 | H6Sr12S6N6 | 49.636 | 6 | −50541.46829 | 0.2721 2.6074 | −0.625 | 0.0169 |
| Our DFT code | r2scan | 500 | H6Sr12S6N6 | 49.636 | 4 | −50541.45246 | 0.2730 2.6060 | −0.625 | 0.0506 |
| Our DFT code | r2scan | 500 | H8Sr12S6N6 | 46.534 | 8 | −50573.43078 | 0.3005 2.7090 | −0.624 | 0.0246 |
| Our DFT code | r2scan | 500 | H8Sr12S6N6 | 46.534 | 8 | −50573.63648 | −0.0039 2.4180 | −0.366 | 0.4361 |

Further known sources of error: the slab's atoms that were held still.
